# A search for the voltage window for F1-1: K6CaPbSe4O12F2

Its self-consistent runs, the preliminary ones and those for corrections included. Energies and band edges depend on the cutoff and k-points, and different programs and functionals share no zero
| Program | Functional | Cutoff (eV) | Cell | Å³/atom | k-points | Energy (eV) | Pressure (GPa) | Largest force (eV/Å) |
| --- | --- | --- | --- | --- | --- | --- | --- | --- |
| VASP | r2scan+rvv10 (spin) | 500 | Ca1F2 | 13.533 | 10 | −30.16720 |  | 0.0000 |
| VASP | r2scan+rvv10 | 600 | Ca1F2 | 13.219 | 8 | −30.17697 | 0.034 | 0.0000 |
| VASP | r2scan+rvv10 | 600 | Ca1F2 | 13.219 | 29 | −30.17707 | 0.015 | 0.0000 |
| VASP | r2scan+rvv10 (spin) | 500 | K4Se2O6 | 18.960 | 8 | −115.28566 |  | 0.1335 |
| VASP | r2scan+rvv10 | 600 | K4Se2O6 | 18.366 | 6 | −115.31293 | −0.014 | 0.0035 |
| VASP | r2scan+rvv10 | 600 | K4Se2O6 | 18.366 | 23 | −115.31324 | 0.005 | 0.0033 |
| VASP | r2scan+rvv10 (spin) | 500 | Pb2Se2O6 | 15.970 | 14 | −185.67066 |  | 0.1150 |
| VASP | r2scan+rvv10 | 600 | Pb2Se2O6 | 15.567 | 11 | −185.69575 | 0.042 | 0.0100 |
| VASP | r2scan+rvv10 | 600 | Pb2Se2O6 | 15.567 | 48 | −185.69539 | 0.017 | 0.0103 |
| VASP | r2scan+rvv10 (spin) | 500 | Pb2O2 | 21.230 | 15 | −127.69111 |  | 0.1246 |
| VASP | r2scan+rvv10 | 600 | Pb2O2 | 19.862 | 9 | −127.71699 | 0.053 | 0.0000 |
| VASP | r2scan+rvv10 | 600 | Pb2O2 | 19.862 | 39 | −127.71954 | 0.024 | 0.0107 |
| VASP | r2scan+rvv10 (spin) | 500 | Pb1Se1 | 29.580 | 10 | −71.07349 |  | 0.0000 |
| VASP | r2scan+rvv10 | 600 | Pb1Se1 | 28.992 | 8 | −71.06243 | 0.111 | 0.0000 |
| VASP | r2scan+rvv10 | 600 | Pb1Se1 | 28.974 | 10 | −71.08074 | −0.006 | 0.0000 |
| VASP | r2scan+rvv10 | 600 | Pb1Se1 | 28.974 | 20 | −71.07363 | 0.083 | 0.0000 |
| VASP | r2scan+rvv10 (spin) | 500 | Pb6Se2O10 | 18.627 | 8 | −441.39458 |  | 0.2064 |
| VASP | r2scan+rvv10 | 600 | Pb6Se2O10 | 17.909 | 5 | −441.43919 | 0.006 | 0.0108 |
| VASP | r2scan+rvv10 | 600 | Pb6Se2O10 | 17.909 | 19 | −441.46623 | −0.045 | 0.0135 |
| VASP | r2scan+rvv10 (spin) | 500 | K8Se4O16 | 17.061 | 6 | −258.66438 |  | 0.2420 |
| VASP | r2scan+rvv10 | 600 | K8Se4O16 | 16.405 | 5 | −258.74893 | −0.015 | 0.0121 |
| VASP | r2scan+rvv10 | 600 | K8Se4O16 | 16.405 | 16 | −258.75004 | −0.025 | 0.0114 |
| VASP | r2scan+rvv10 (spin) | 500 | Pb8Se8O24 | 16.128 | 5 | −742.68231 |  | 0.1738 |
| VASP | r2scan+rvv10 | 600 | Pb8Se8O24 | 15.611 | 4 | −742.81296 | 0.025 | 0.0294 |
| VASP | r2scan+rvv10 | 600 | Pb8Se8O24 | 15.611 | 14 | −742.81479 | −0.004 | 0.0306 |
| VASP | r2scan+rvv10 (spin) | 500 | Pb4Se8O20 | 16.421 | 6 | −483.54894 |  | 0.2200 |
| VASP | r2scan+rvv10 | 600 | Pb4Se8O20 | 15.266 | 4 | −483.77897 | 0.008 | 0.0367 |
| VASP | r2scan+rvv10 | 600 | Pb4Se8O20 | 15.266 | 17 | −483.77840 | −0.021 | 0.0370 |
